# More states and competing phases in DFT: KRb3Ca6Au2F18

DFT here is VASP in r²SCAN+rVV10.

RbAuF4, as DFT relaxed it:
I4/mcm; a 6.042, b 6.042, c 12.011, α 90.0, β 90.0, γ 90.0
Rb 4a 0.500 0.500 0.250
Au 4d 0.500 0.000 0.500
F 16l 0.161 0.339 0.113
Rb has 8 F at 2.80 Å; Au has 4 F at 1.93 Å.

The relaxation of RbAuF4 on the coarser k-mesh, printed by the script:
step   energy/eV  volume/Å³  force/(eV/Å)  pressure/GPa  cycles
   1  -176.40883    227.817        0.0092        -0.753      11
   2  -176.42503    223.288        0.0048        -0.277      21
   3  -176.43381    219.284        0.0125         0.098      18
   4  -176.43439    219.239        0.0066         0.026      21

VASP's OSZICAR for RbAuF4, on the final 4×4×4 k-mesh:
       N       E                     dE             d eps       ncg     rms          rms(c)
DAV:   1    -0.176455778142E+03   -0.17646E+03   -0.25040E+00  3068   0.157E+01    0.202E+01
DAV:   2    -0.176437645343E+03    0.18133E-01   -0.23169E-01  3816   0.586E+00    0.156E+01
DAV:   3    -0.176445170831E+03   -0.75255E-02   -0.11490E-01  3628   0.299E+00    0.183E+01
DAV:   4    -0.176435840889E+03    0.93299E-02   -0.48757E-02  3720   0.162E+00    0.912E-01
DAV:   5    -0.176436668038E+03   -0.82715E-03   -0.77327E-03  3704   0.633E-01    0.871E-01
DAV:   6    -0.176436895767E+03   -0.22773E-03   -0.26091E-03  3824   0.222E-01    0.117E+00
DAV:   7    -0.176436915233E+03   -0.19466E-04   -0.46164E-04  3564   0.128E-01    0.623E-01
DAV:   8    -0.176436919871E+03   -0.46379E-05   -0.56721E-05  2752   0.420E-02    0.354E-01
DAV:   9    -0.176436930797E+03   -0.10926E-04   -0.56287E-05  2524   0.378E-02    0.283E-01
DAV:  10    -0.176436927370E+03    0.34271E-05   -0.10283E-05  1904   0.255E-02
   1 F= -.17643693E+03 E0= -.17643693E+03  d E =-.303684E-20

Rb4Ca3F10, as DFT relaxed it:
I4/mmm; a 4.413, b 4.413, c 31.561, α 90.0, β 90.0, γ 90.0
Rb 4e 0.000 0.000 0.569
Rb 4e 0.500 0.500 0.796
Ca 4e 0.500 0.500 0.641
Ca 2a 0.000 0.000 0.000
F 8g 0.500 0.000 0.639
F 4e 0.500 0.500 0.570
F 4e 0.500 0.500 0.711
F 4c 0.000 0.500 0.000
Rb has 9 or 12 F at 2.69–3.13 Å; Ca has 6 F at 2.21–2.23 Å.

The relaxation of Rb4Ca3F10 on the coarser k-mesh, printed by the script:
step   energy/eV  volume/Å³  force/(eV/Å)  pressure/GPa  cycles
   1  -188.78543    313.921        0.0555        -0.964      10
   2   -188.8051    307.685        0.0568        -0.051      19
   3   -188.8063    307.362        0.0043         0.045      17

VASP's OSZICAR for Rb4Ca3F10, on the final 5×5×2 k-mesh:
       N       E                     dE             d eps       ncg     rms          rms(c)
DAV:   1    -0.188983347729E+03   -0.18898E+03   -0.36875E+00  4352   0.979E+00    0.645E+00
DAV:   2    -0.188802631579E+03    0.18072E+00   -0.77511E-01  5400   0.724E+00    0.242E+00
DAV:   3    -0.188804949672E+03   -0.23181E-02   -0.11149E-01  6072   0.179E+00    0.250E+00
DAV:   4    -0.188805919099E+03   -0.96943E-03   -0.10284E-02  6272   0.607E-01    0.259E+00
DAV:   5    -0.188808759794E+03   -0.28407E-02   -0.10585E-02  5424   0.597E-01    0.102E+00
DAV:   6    -0.188807073715E+03    0.16861E-02   -0.50446E-03  5864   0.549E-01    0.376E-01
DAV:   7    -0.188807026836E+03    0.46879E-04   -0.62208E-04  6272   0.158E-01    0.285E-01
DAV:   8    -0.188806965639E+03    0.61197E-04   -0.12441E-04  5912   0.801E-02    0.249E-01
DAV:   9    -0.188806910527E+03    0.55112E-04   -0.13448E-04  5672   0.786E-02    0.136E-01
DAV:  10    -0.188806905849E+03    0.46780E-05   -0.68583E-05  5352   0.632E-02    0.281E-02
DAV:  11    -0.188806908297E+03   -0.24485E-05   -0.65177E-06  2888   0.270E-02
   1 F= -.18880691E+03 E0= -.18880691E+03  d E =-.600318E-25

K5RbF6, as DFT relaxed it:
C2/m; a 6.533, b 11.316, c 6.528, α 90.0, β 109.5, γ 90.0
K 4h 0.000 0.166 0.500
K 4g 0.000 0.333 0.000
K 2d 0.500 0.000 0.500
Rb 2a 0.000 0.000 0.000
F 8j 0.757 0.328 0.255
F 4i 0.258 0.000 0.744
K has 6 F at 2.59–2.68 Å; Rb has 6 F at 2.74 Å.

The relaxation of K5RbF6 on the coarser k-mesh, printed by the script:
step   energy/eV  volume/Å³  force/(eV/Å)  pressure/GPa  cycles
   1  -108.93694    233.283        0.0362        -0.839      11
   2  -108.95202    228.649        0.0378        -0.165      17
   3  -108.95392    227.415        0.0025         0.006      17

VASP's OSZICAR for K5RbF6, on the final 4×4×4 k-mesh:
       N       E                     dE             d eps       ncg     rms          rms(c)
DAV:   1     0.201907066545E+04    0.20191E+04   -0.42048E+04  3176   0.163E+03
DAV:   2     0.281561904622E+03   -0.17375E+04   -0.16440E+04  4588   0.803E+02
DAV:   3    -0.120318509712E+03   -0.40188E+03   -0.38155E+03  5088   0.388E+02
DAV:   4    -0.156547974934E+03   -0.36229E+02   -0.35721E+02  5432   0.138E+02
DAV:   5    -0.158310354470E+03   -0.17624E+01   -0.17493E+01  5512   0.374E+01
DAV:   6    -0.158509119696E+03   -0.19877E+00   -0.19854E+00  6040   0.989E+00    0.509E+01
DAV:   7    -0.117157275637E+03    0.41352E+02   -0.71747E+00  4456   0.252E+01    0.248E+01
DAV:   8    -0.114341839894E+03    0.28154E+01   -0.13578E+00  5424   0.121E+01    0.196E+01
DAV:   9    -0.108806508060E+03    0.55353E+01   -0.17613E+01  4792   0.325E+01    0.137E+01
DAV:  10    -0.108963558039E+03   -0.15705E+00   -0.18564E+00  4744   0.822E+00    0.109E+01
DAV:  11    -0.109105368266E+03   -0.14181E+00   -0.92224E-01  4760   0.960E+00    0.711E+00
DAV:  12    -0.109004999151E+03    0.10037E+00   -0.11535E-01  5720   0.277E+00    0.849E+00
DAV:  13    -0.108975768194E+03    0.29231E-01   -0.23335E-01  4992   0.209E+00    0.162E+01
DAV:  14    -0.108958803006E+03    0.16965E-01   -0.10825E-01  4880   0.182E+00    0.508E+00
DAV:  15    -0.108954953361E+03    0.38496E-02   -0.49046E-02  5048   0.170E+00    0.431E+00
DAV:  16    -0.108955262309E+03   -0.30895E-03   -0.28599E-03  5840   0.405E-01    0.471E+00
DAV:  17    -0.108955538293E+03   -0.27598E-03   -0.83760E-04  5928   0.133E-01    0.658E+00
DAV:  18    -0.108954229442E+03    0.13089E-02   -0.11259E-03  5040   0.241E-01    0.581E+00
DAV:  19    -0.108953809281E+03    0.42016E-03   -0.28507E-03  5264   0.294E-01    0.220E+00
DAV:  20    -0.108953723959E+03    0.85322E-04   -0.43852E-03  5872   0.268E-01    0.885E-01
DAV:  21    -0.108953795748E+03   -0.71789E-04   -0.18661E-04  5360   0.738E-02    0.113E+00
DAV:  22    -0.108953749361E+03    0.46387E-04   -0.18320E-04  4784   0.101E-01    0.113E+00
DAV:  23    -0.108953780595E+03   -0.31234E-04   -0.10611E-04  5024   0.782E-02    0.133E+00
DAV:  24    -0.108953797940E+03   -0.17345E-04   -0.11443E-05  3712   0.331E-02    0.128E+00
DAV:  25    -0.108953782800E+03    0.15140E-04   -0.19442E-04  4776   0.737E-02    0.767E-01
DAV:  26    -0.108953778085E+03    0.47154E-05   -0.92890E-05  4840   0.308E-02    0.336E-01
DAV:  27    -0.108953777416E+03    0.66956E-06   -0.38302E-06  2792   0.154E-02
   1 F= -.10895378E+03 E0= -.10895378E+03  d E =-.397062E-22

K4RbF5, as DFT relaxed it:
C2/m; a 12.527, b 3.774, c 9.262, α 90.0, β 119.5, γ 90.0
K 4i 0.099 0.500 0.402
K 4i 0.201 0.000 0.796
Rb 2a 0.000 0.000 0.000
F 4i 0.703 0.500 0.309
F 4i 0.894 0.500 0.106
F 2c 0.000 0.000 0.500
K has 6 F at 2.61–2.69 Å; Rb has 6 F at 2.74–2.75 Å.

The relaxation of K4RbF5 on the coarser k-mesh, printed by the script:
step  energy/eV  volume/Å³  force/(eV/Å)  pressure/GPa  cycles
   1   -92.0472    195.099        0.0367         -0.78      19
   2  -92.05825    191.223          0.04        -0.101      19
   3  -92.05944    190.534        0.0007        -0.021      19

VASP's OSZICAR for K4RbF5, on the final 7×4×3 k-mesh:
       N       E                     dE             d eps       ncg     rms          rms(c)
DAV:   1    -0.920695816069E+02   -0.92070E+02   -0.16506E+00  6916   0.944E+00    0.208E+01
DAV:   2    -0.920618954914E+02    0.76861E-02   -0.21249E-01  8788   0.508E+00    0.167E+01
DAV:   3    -0.921063106991E+02   -0.44415E-01   -0.44831E-01  9092   0.311E+00    0.126E+02
DAV:   4    -0.920445607547E+02    0.61750E-01   -0.12294E+00  8716   0.371E+00    0.991E+00
DAV:   5    -0.920601092511E+02   -0.15548E-01   -0.13628E-01  8308   0.150E+00    0.979E+00
DAV:   6    -0.920604682223E+02   -0.35897E-03   -0.11903E-02  8676   0.735E-01    0.681E+00
DAV:   7    -0.920603822335E+02    0.85989E-04   -0.15720E-03  8148   0.231E-01    0.667E+00
DAV:   8    -0.920596318203E+02    0.75041E-03   -0.21043E-03  7724   0.391E-01    0.242E+00
DAV:   9    -0.920603692436E+02   -0.73742E-03   -0.65294E-03  9036   0.181E-01    0.499E+00
DAV:  10    -0.920603791975E+02   -0.99539E-05   -0.46983E-04  7444   0.110E-01    0.517E+00
DAV:  11    -0.920595124312E+02    0.86677E-03   -0.32095E-03  7196   0.300E-01    0.145E-01
DAV:  12    -0.920597951997E+02   -0.28277E-03   -0.28574E-03  9164   0.122E-01    0.205E+00
DAV:  13    -0.920597336891E+02    0.61511E-04   -0.12927E-04  6628   0.650E-02    0.164E+00
DAV:  14    -0.920597033209E+02    0.30368E-04   -0.18646E-04  7524   0.373E-02    0.604E-01
DAV:  15    -0.920597075979E+02   -0.42770E-05   -0.19183E-05  5028   0.246E-02    0.627E-01
DAV:  16    -0.920597037575E+02    0.38404E-05   -0.13684E-05  5140   0.138E-02    0.288E-01
DAV:  17    -0.920597036585E+02    0.99089E-07   -0.61438E-06  4892   0.136E-02
   1 F= -.92059704E+02 E0= -.92059704E+02  d E =-.237350E-18

Rb3Ca2F7, as DFT relaxed it:
I4/mmm; a 4.408, b 4.408, c 22.746, α 90.0, β 90.0, γ 90.0
Rb 4e 0.500 0.500 0.814
Rb 2b 0.500 0.500 0.000
Ca 4e 0.500 0.500 0.598
F 2a 0.000 0.000 0.000
F 8g 0.000 0.500 0.904
F 4e 0.500 0.500 0.695
Rb has 9 or 12 F at 2.70–3.12 Å; Ca has 6 F at 2.20–2.23 Å.

The relaxation of Rb3Ca2F7 on the coarser k-mesh, printed by the script:
step   energy/eV  volume/Å³  force/(eV/Å)  pressure/GPa  cycles
   1  -134.01089    225.227        0.0459        -0.893      11
   2  -134.02234    220.753        0.0411         0.015      26
   3  -134.02278    220.983        0.0012         -0.02      20

VASP's OSZICAR for Rb3Ca2F7, on the final 5×5×2 k-mesh:
       N       E                     dE             d eps       ncg     rms          rms(c)
DAV:   1    -0.134028396443E+03   -0.13403E+03   -0.17135E+00  3392   0.105E+01    0.131E+01
DAV:   2    -0.134025977485E+03    0.24190E-02   -0.21184E-01  4576   0.473E+00    0.134E+01
DAV:   3    -0.134055510903E+03   -0.29533E-01   -0.89128E-02  4296   0.211E+00    0.339E+01
DAV:   4    -0.134022326791E+03    0.33184E-01   -0.10513E-01  4376   0.251E+00    0.575E+00
DAV:   5    -0.134023087897E+03   -0.76111E-03   -0.22635E-02  4256   0.899E-01    0.133E+00
DAV:   6    -0.134023156156E+03   -0.68259E-04   -0.32702E-03  4064   0.412E-01    0.793E-01
DAV:   7    -0.134022993615E+03    0.16254E-03   -0.43747E-04  4184   0.166E-01    0.384E-01
DAV:   8    -0.134023016849E+03   -0.23234E-04   -0.16637E-04  4504   0.810E-02    0.706E-01
DAV:   9    -0.134023024274E+03   -0.74253E-05   -0.19887E-05  3176   0.339E-02    0.778E-01
DAV:  10    -0.134022962262E+03    0.62013E-04   -0.18773E-04  3688   0.757E-02    0.254E-01
DAV:  11    -0.134022955284E+03    0.69782E-05   -0.31400E-05  3448   0.456E-02    0.225E-01
DAV:  12    -0.134022954712E+03    0.57156E-06   -0.12626E-05  2968   0.264E-02
   1 F= -.13402295E+03 E0= -.13402295E+03  d E =-.776457E-33

K3RbF4, as DFT relaxed it:
Cmmm; a 7.586, b 10.723, c 3.788, α 90.0, β 90.0, γ 90.0
K 4e 0.250 0.250 0.000
K 2c 0.500 0.000 0.500
Rb 2d 0.000 0.000 0.500
F 4g 0.739 0.000 0.000
F 4j 0.500 0.245 0.500
K has 6 F at 2.62–2.68 Å; Rb has 6 F at 2.73–2.74 Å.

The relaxation of K3RbF4 on the coarser k-mesh, printed by the script:
step  energy/eV  volume/Å³  force/(eV/Å)  pressure/GPa  cycles
   1   -75.1369    157.652        0.0445        -0.758      10
   2  -75.14551     154.52        0.0492        -0.076      14
   3  -75.14615    154.054        0.0019        -0.017      18

VASP's OSZICAR for K3RbF4, on the final 6×4×4 k-mesh:
       N       E                     dE             d eps       ncg     rms          rms(c)
DAV:   1    -0.751587441071E+02   -0.75159E+02   -0.12599E+00  3784   0.925E+00    0.121E+01
DAV:   2    -0.751477198846E+02    0.11024E-01   -0.11295E-01  5184   0.353E+00    0.115E+01
DAV:   3    -0.751622716000E+02   -0.14552E-01   -0.14822E-01  4840   0.183E+00    0.364E+01
DAV:   4    -0.751436556133E+02    0.18616E-01   -0.16738E-01  4624   0.177E+00    0.282E+00
DAV:   5    -0.751461025110E+02   -0.24469E-02   -0.21578E-02  5120   0.828E-01    0.272E+00
DAV:   6    -0.751462512963E+02   -0.14879E-03   -0.22855E-03  4736   0.295E-01    0.102E+00
DAV:   7    -0.751462355962E+02    0.15700E-04   -0.44479E-04  4616   0.171E-01    0.123E+00
DAV:   8    -0.751462041409E+02    0.31455E-04   -0.16781E-04  4536   0.565E-02    0.531E-02
DAV:   9    -0.751462106748E+02   -0.65339E-05   -0.44233E-05  3904   0.245E-02    0.331E-01
DAV:  10    -0.751462086749E+02    0.19999E-05   -0.49879E-06  2720   0.129E-02
   1 F= -.75146209E+02 E0= -.75146209E+02  d E =-.427248E-22
